# Searches of neighbouring compositions: NaTi3Al3Br4Cl18

DFT here is VASP in r²SCAN+rVV10. “The potential” is a learned interatomic potential.

Ti3Al2Br4Cl14, as DFT relaxed it:
P1; a 9.914, b 12.246, c 12.537, α 104.8, β 102.5, γ 108.6
Ti 0.332 0.787 0.143
Ti 0.671 0.567 0.835
Ti 0.955 0.262 0.407
Ti 0.326 0.281 0.141
Ti 0.666 0.063 0.831
Ti 0.958 0.763 0.408
Al 0.660 0.386 0.567
Al 0.199 0.421 0.689
Al 0.660 0.884 0.564
Al 0.199 0.920 0.690
Br 0.536 0.235 0.153
Br 0.693 0.515 0.003
Br 0.126 0.606 0.098
Br 0.910 0.718 0.886
Br 0.945 0.329 0.248
Br 0.548 0.747 0.162
Br 0.116 0.103 0.097
Br 0.905 0.216 0.885
Cl 0.387 0.371 0.739
Cl 0.167 0.046 0.818
Cl 0.543 0.683 0.856
Cl 0.840 0.427 0.494
Cl 0.355 0.918 0.307
Cl 0.088 0.153 0.379
Cl 0.195 0.964 0.532
Cl 0.308 0.871 0.010
Cl 0.745 0.392 0.745
Cl 0.730 0.118 0.351
Cl 0.993 0.752 0.614
Cl 0.611 0.550 0.617
Cl 0.472 0.226 0.464
Cl 0.385 0.867 0.735
Cl 0.168 0.551 0.814
Cl 0.536 0.178 0.849
Cl 0.841 0.926 0.493
Cl 0.359 0.413 0.307
Cl 0.095 0.658 0.382
Cl 0.683 0.015 0.988
Cl 0.194 0.461 0.529
Cl 0.301 0.368 0.010
Cl 0.743 0.890 0.743
Cl 0.735 0.616 0.348
Cl 0.994 0.252 0.615
Cl 0.609 0.047 0.613
Cl 0.474 0.723 0.460
Cl 0.951 0.828 0.261
Ti has 4 or 5 Br/Cl at 2.17–2.61 Å; Al has 4 Cl at 2.08–2.19 Å.

The relaxation of Ti3Al2Br4Cl14 on the coarser k-mesh, printed by the script:
step   energy/eV  volume/Å³  force/(eV/Å)  pressure/GPa  cycles
   1  -460.27947   1312.678        0.1741         0.559      11
   2  -460.27712   1339.098        0.1675         0.389      16
   3  -460.30473    1319.15        0.0151         0.086      12

VASP's OSZICAR for Ti3Al2Br4Cl14, on the final 3×2×2 k-mesh:
       N       E                     dE             d eps       ncg     rms          rms(c)
DAV:   1    -0.461211366365E+03   -0.46121E+03   -0.86583E+00  6136   0.188E+01    0.754E+00
DAV:   2    -0.460896338436E+03    0.31503E+00   -0.18354E+00  6400   0.182E+01    0.648E+00
DAV:   3    -0.460316995762E+03    0.57934E+00   -0.40986E-01  6000   0.128E+01    0.303E+00
DAV:   4    -0.460343243458E+03   -0.26248E-01   -0.17139E-01  6512   0.354E+00    0.133E+00
DAV:   5    -0.460315166787E+03    0.28077E-01   -0.48993E-02  6536   0.236E+00    0.533E-01
DAV:   6    -0.460312956267E+03    0.22105E-02   -0.11784E-02  6624   0.847E-01    0.332E-01
DAV:   7    -0.460313295499E+03   -0.33923E-03   -0.50373E-03  6520   0.378E-01    0.172E-01
DAV:   8    -0.460313155868E+03    0.13963E-03   -0.69573E-04  6536   0.271E-01    0.705E-02
DAV:   9    -0.460313111645E+03    0.44223E-04   -0.38229E-05  3512   0.846E-02    0.475E-02
DAV:  10    -0.460313123424E+03   -0.11779E-04   -0.22363E-04  5584   0.706E-02    0.133E-02
DAV:  11    -0.460313122072E+03    0.13520E-05   -0.11337E-05  2464   0.274E-02
   1 F= -.46031312E+03 E0= -.46031312E+03  d E =-.379809E-45

The lowest states of the two searches for NaTi3Al3Cl22, in the potential:
group  atoms  Å³/atom  meV/atom
P-1       58    27.90       0.0
P1        58    27.92       0.5
P1        58    28.18       1.4
P1        58    28.15       1.5
P1        58    28.15       1.7
P1        58    28.12       1.8
P1        58    28.69      11.3
P1        58    28.85      11.8
P1        58    28.91      12.3
P1        58    28.86      13.1
P1        58    29.21      13.1
P1        58    29.25      13.4

The lowest of them:
P1; a 7.083, b 15.456, c 15.877, α 108.6, β 91.2, γ 99.8
Na 0.285 0.761 0.842
Na 0.860 0.234 0.151
Ti 0.761 0.630 0.130
Ti 0.389 0.918 0.295
Ti 0.322 0.636 0.450
Ti 0.385 0.365 0.864
Ti 0.756 0.076 0.698
Ti 0.821 0.358 0.543
Al 0.909 0.818 0.639
Al 0.431 0.317 0.211
Al 0.324 0.869 0.071
Al 0.235 0.177 0.354
Al 0.714 0.678 0.781
Al 0.822 0.125 0.922
Cl 0.439 0.782 0.478
Cl 0.329 0.268 0.729
Cl 0.670 0.448 0.879
Cl 0.488 0.044 0.615
Cl 0.930 0.381 0.423
Cl 0.974 0.541 0.103
Cl 0.177 0.946 0.393
Cl 0.096 0.587 0.343
Cl 0.172 0.453 0.890
Cl 0.047 0.407 0.650
Cl 0.194 0.198 0.488
Cl 0.777 0.706 0.036
Cl 0.555 0.560 0.409
Cl 0.158 0.855 0.728
Cl 0.370 0.288 0.957
Cl 0.967 0.047 0.600
Cl 0.705 0.212 0.515
Cl 0.816 0.726 0.265
Cl 0.657 0.951 0.377
Cl 0.213 0.612 0.570
Cl 0.695 0.902 0.689
Cl 0.191 0.371 0.185
Cl 0.306 0.937 0.975
Cl 0.450 0.092 0.304
Cl 0.709 0.815 0.864
Cl 0.840 0.057 0.018
Cl 0.337 0.767 0.250
Cl 0.476 0.546 0.114
Cl 0.587 0.918 0.159
Cl 0.809 0.227 0.743
Cl 0.589 0.434 0.584
Cl 0.018 0.086 0.819
Cl 0.286 0.725 0.006
Cl 0.951 0.796 0.505
Cl 0.705 0.398 0.220
Cl 0.860 0.269 0.987
Cl 0.987 0.139 0.265
Cl 0.440 0.596 0.772
Cl 0.435 0.179 0.129
Cl 0.746 0.680 0.641
Cl 0.127 0.908 0.173
Cl 0.954 0.624 0.807
Cl 0.398 0.314 0.352
Cl 0.559 0.076 0.834
Na has 6 Cl at 2.79–2.96 Å; Ti has 4 or 6 Cl at 2.16–2.61 Å; Al has 4 Cl at 2.08–2.26 Å.

The lowest states of the two searches for NaTi3Al3Br3Cl19, in the potential:
group  atoms  Å³/atom  meV/atom
P1        58    29.90       0.0
P1        58    29.83       1.1
P1        58    29.77       1.5
P1        58    29.81       1.6
P1        58    29.86       1.6
P1        58    29.94       1.7
P1        58    30.35       2.3
P1        58    30.22       2.3
P1        58    30.56       2.5
P1        58    30.36       2.5
P1        58    30.54       2.9
P1        58    30.44       2.9

The lowest of them:
P1; a 10.002, b 13.407, c 14.517, α 110.8, β 91.3, γ 106.0
Na 0.952 0.300 0.501
Na 0.727 0.463 0.082
Ti 0.367 0.214 0.090
Ti 0.334 0.219 0.601
Ti 0.158 0.910 0.261
Ti 0.147 0.876 0.761
Ti 0.719 0.991 0.263
Ti 0.694 0.963 0.739
Al 0.898 0.531 0.475
Al 0.118 0.514 0.986
Al 0.601 0.631 0.418
Al 0.499 0.656 0.944
Al 0.843 0.405 0.779
Al 0.047 0.406 0.250
Br 0.786 0.058 0.905
Br 0.176 0.864 0.093
Br 0.313 0.855 0.338
Br 0.580 0.777 0.709
Br 0.932 0.791 0.798
Br 0.533 0.041 0.700
Cl 0.615 0.815 0.224
Cl 0.397 0.283 0.759
Cl 0.441 0.289 0.247
Cl 0.390 0.560 0.801
Cl 0.665 0.565 0.276
Cl 0.658 0.601 0.990
Cl 0.444 0.520 0.457
Cl 0.332 0.631 0.047
Cl 0.802 0.665 0.525
Cl 0.725 0.474 0.712
Cl 0.234 0.467 0.198
Cl 0.161 0.820 0.602
Cl 0.918 0.280 0.678
Cl 0.859 0.326 0.149
Cl 0.074 0.311 0.335
Cl 0.752 0.343 0.886
Cl 0.296 0.830 0.834
Cl 0.870 0.017 0.163
Cl 0.865 0.976 0.650
Cl 0.951 0.827 0.286
Cl 0.458 0.081 0.026
Cl 0.167 0.063 0.561
Cl 0.202 0.090 0.326
Cl 0.005 0.580 0.102
Cl 0.042 0.539 0.587
Cl 0.114 0.348 0.930
Cl 0.748 0.372 0.414
Cl 0.510 0.189 0.522
Cl 0.140 0.151 0.069
Cl 0.191 0.057 0.820
Cl 0.566 0.074 0.256
Cl 0.565 0.830 0.983
Cl 0.585 0.792 0.453
Cl 0.825 0.065 0.418
Cl 0.443 0.338 0.021
Cl 0.255 0.338 0.563
Cl 0.038 0.552 0.861
Cl 0.018 0.568 0.359
Na has 6 Cl at 2.69–2.99 Å; Ti has 4 Br/Cl at 2.15–2.32 Å; Al has 4 Cl at 2.07–2.34 Å.

The lowest states of the two searches for NaTi3Al3Br5Cl17, in the potential:
group  atoms  Å³/atom  meV/atom
P1        58    30.37       0.0
P1        58    30.43       0.2
P1        58    30.38       0.3
P1        58    30.44       0.4
P1        58    30.60       0.6
P1        58    30.54       0.7
P1        58    29.32       6.2
P1        58    29.17       6.3
P1        58    29.04       6.4
P1        58    29.07       6.4
P1        58    29.38       6.6
P1        58    29.40       7.1

The lowest of them:
P1; a 12.008, b 12.192, c 12.976, α 104.2, β 97.3, γ 103.0
Na 0.926 0.866 0.570
Na 0.385 0.214 0.964
Ti 0.699 0.523 0.523
Ti 0.476 0.890 0.476
Ti 0.199 0.909 0.879
Ti 0.187 0.367 0.285
Ti 0.831 0.100 0.789
Ti 0.745 0.997 0.144
Al 0.881 0.583 0.077
Al 0.653 0.421 0.202
Al 0.041 0.834 0.334
Al 0.344 0.401 0.809
Al 0.355 0.711 0.889
Al 0.924 0.419 0.624
Br 0.394 0.756 0.309
Br 0.224 0.204 0.328
Br 0.656 0.577 0.692
Br 0.472 0.793 0.608
Br 0.272 0.394 0.138
Br 0.954 0.208 0.949
Br 0.773 0.144 0.303
Br 0.922 0.974 0.106
Br 0.792 0.901 0.779
Br 0.376 0.033 0.513
Cl 0.639 0.837 0.164
Cl 0.002 0.339 0.236
Cl 0.921 0.120 0.656
Cl 0.659 0.046 0.011
Cl 0.672 0.155 0.771
Cl 0.257 0.522 0.421
Cl 0.197 0.062 0.012
Cl 0.719 0.694 0.483
Cl 0.657 0.972 0.475
Cl 0.383 0.993 0.852
Cl 0.526 0.426 0.429
Cl 0.791 0.636 0.960
Cl 0.534 0.253 0.158
Cl 0.092 0.755 0.454
Cl 0.782 0.452 0.346
Cl 0.769 0.407 0.078
Cl 0.152 0.872 0.229
Cl 0.218 0.249 0.811
Cl 0.528 0.731 0.875
Cl 0.028 0.342 0.529
Cl 0.236 0.717 0.754
Cl 0.286 0.542 0.924
Cl 0.737 0.337 0.552
Cl 0.969 0.971 0.408
Cl 0.506 0.396 0.892
Cl 0.918 0.591 0.598
Cl 0.320 0.836 0.021
Cl 0.048 0.561 0.078
Cl 0.344 0.447 0.665
Cl 0.956 0.435 0.789
Cl 0.579 0.559 0.197
Cl 0.872 0.700 0.236
Cl 0.114 0.948 0.734
Cl 0.046 0.785 0.900
Na has 6 Br/Cl at 2.72–3.38 Å; Ti has 4 or 5 Br/Cl at 2.16–2.56 Å; Al has 4 Cl at 2.07–2.29 Å.

The lowest states of the two searches for Ti3Al2Br4Cl14, in the potential:
group  atoms  Å³/atom  meV/atom
P1        46    28.54       0.0
P1        46    28.59       0.3
P1        23    28.54       0.3
P1        46    28.60       0.6
P1        46    28.74       0.7
P1        46    28.66       0.8
P1        46    25.55       3.8
P1        46    25.56       4.0
P1        46    25.56       4.1
P1        46    25.56       4.2
P1        46    25.59       4.2
P1        46    25.57       4.3

The lowest of them:
P1; a 9.864, b 12.235, c 12.547, α 105.0, β 102.4, γ 108.5
Ti 0.332 0.788 0.144
Ti 0.671 0.568 0.835
Ti 0.954 0.261 0.407
Ti 0.326 0.282 0.141
Ti 0.667 0.065 0.831
Ti 0.958 0.762 0.408
Al 0.659 0.385 0.568
Al 0.199 0.421 0.689
Al 0.659 0.883 0.565
Al 0.198 0.919 0.690
Br 0.534 0.232 0.150
Br 0.694 0.518 0.003
Br 0.124 0.608 0.097
Br 0.912 0.716 0.884
Br 0.943 0.328 0.249
Br 0.547 0.746 0.160
Br 0.115 0.106 0.097
Br 0.907 0.214 0.881
Cl 0.389 0.373 0.741
Cl 0.167 0.046 0.817
Cl 0.547 0.686 0.858
Cl 0.839 0.426 0.495
Cl 0.357 0.917 0.309
Cl 0.087 0.152 0.377
Cl 0.194 0.961 0.532
Cl 0.308 0.873 0.013
Cl 0.744 0.391 0.745
Cl 0.729 0.117 0.351
Cl 0.993 0.750 0.613
Cl 0.610 0.548 0.617
Cl 0.472 0.225 0.465
Cl 0.387 0.869 0.738
Cl 0.168 0.552 0.813
Cl 0.540 0.182 0.850
Cl 0.840 0.925 0.494
Cl 0.361 0.413 0.309
Cl 0.094 0.657 0.379
Cl 0.686 0.018 0.988
Cl 0.193 0.459 0.528
Cl 0.301 0.370 0.012
Cl 0.742 0.890 0.743
Cl 0.734 0.616 0.348
Cl 0.995 0.252 0.614
Cl 0.607 0.045 0.614
Cl 0.474 0.722 0.461
Cl 0.950 0.828 0.262
Ti has 4 or 5 Br/Cl at 2.16–2.60 Å; Al has 4 Cl at 2.07–2.18 Å.
